# Carrier masses: Na15TaVSbO15, polymorph S4

The nominal charges in Na15TaVSbO15 are Na +1, Ta +5, V +5, Sb +5 and O -2.

Band edges (VASP, r²SCAN without spin–orbit coupling; interpolated by BoltzTraP2)
| State | Share that it stands for at 300 K | k-points | Valence top (eV) | Conduction bottom (eV) | Gap (eV) | Fit's miss at held-out points (meV) |
| --- | --- | --- | --- | --- | --- | --- |
| S29 | 1.00 | 191 | 1.896 | 4.182 | 2.286 | 0.1 |
| S4 | 0.00 | 191 | 1.822 | 3.909 | 2.086 | 0.2 |

Shares
S4 has no share of its own, and was run because its static energy is the polymorph's lowest.

Effective masses at 300 K and a net doping of 10¹⁷ per cm³, in mₑ (BoltzTraP2; the conductivity mass is the harmonic mean of three perpendicular axes; k and [u v w], a lattice direction within 8°, refer to the cell that was run, which may be oblique and unlike the conventional one, and directions in round brackets are Cartesian in its frame; ± is the largest change with a tenth of the k-points left out)
| State | Carriers | Edge's character in the run that relaxed the cell | Edge at k | Valleys there, with spin | Band's width (eV) | Conductivity mass | Lightest | Heaviest | Density-of-states mass |
| --- | --- | --- | --- | --- | --- | --- | --- | --- | --- |
| S29 | holes | O p 99% | (0, 0, 0) | 2 | 0.11 | 10.5 ± 0.1 | 3.7 along [1 0 0] | over 30 along [−1 2 2] | 13 |
| S29 | electrons | Na s 32%, O s 20%, V d 17%, O p 13% | (0, 0, 0) | 2 | 0.41 | 0.680 ± 0.001 | 0.61 along (0.81, −0.48, −0.33) | 0.74 along [1 1 1] | 0.64 |
| S4 | holes | O p 98% | (0, 0.5, 0) | 2 | 0.07 | 22.2 ± 0.2 | 7.8 along [1 0 0] | over 30 along (0.00, −0.30, 0.96) | 20 |
| S4 | electrons | V d 49%, Na s 19%, O s 12%, O p 12% | (0, 0, 0) | 2 | 0.38 | 1.45 ± 0.01 | 0.88 along [1 0 0] | 2.3 along (−0.07, 0.98, −0.19) | 1.3 |

The undoped crystal, with the gap for atoms at rest (for S29, widened by 2.90 eV, as the dielectric-dependent hybrid of r²SCAN widens it; for S4, widened by 2.92 eV, as the dielectric-dependent hybrid of r²SCAN widens it)
| State | T (K) | Gap (eV) | N_c (per cm³) | N_v (per cm³) | Carriers of each kind (per cm³) |
| --- | --- | --- | --- | --- | --- |
| S29 | 300 | 5.18 | 1.3×10¹⁹ | 1.2×10²¹ | 3.7×10⁻²⁴ |
| S29 | 600 | 5.18 | 4.7×10¹⁹ | 2.9×10²¹ | 0.064 |
| S29 | 900 | 5.18 | 1.5×10²⁰ | 4.5×10²¹ | 2.5×10⁶ |
| S4 | 300 | 5.01 | 3.6×10¹⁹ | 2.2×10²¹ | 2.3×10⁻²² |
| S4 | 600 | 5.01 | 1.6×10²⁰ | 4.5×10²¹ | 0.76 |
| S4 | 900 | 5.01 | 3.9×10²⁰ | 6.2×10²¹ | 1.4×10⁷ |

The doped crystal at 300 K with one time between collisions (none for a conductivity mass over 3, and no Hall factor across an axis with such a mass)
| State | Carriers | Hall factor at 10¹⁷, for a field along the lightest, middle and heaviest axes |
| --- | --- | --- |
| S29 | electrons | 1.01, 1.01, 1.01 |
| S4 | electrons | 1.22, 1.08, 1.08 |

No mobility from the Boltzmann equation
For holes in S29 and S4: The holes' conductivity mass is over 3 electron masses, so they would go only about an atomic spacing between collisions, and band transport doesn't describe them.
For electrons in S29 and S4: It would need the static permittivity and the elastic constants of each such cell from DFT.

Wall time and hardware
VASP, r²SCAN, the density and the bands at 191 k-points, with their fit; 33 atoms; 1077 s on 60 CPUs (Intel Xeon)
BoltzTraP2, four fits of the bands with their transport sums; 33 atoms; 10 s on 4 CPUs (Intel Xeon)
BoltzTraP2, one fit with the sums for the Hall factor; 33 atoms; 19 s on 16 CPUs (AMD EPYC)
